# A shear to the peak of the stress for S16: KGdAl8O14

Its self-consistent runs, the preliminary ones and those for corrections included. Energies and band edges depend on the cutoff and k-points, and different programs and functionals share no zero. A gap that is reported also takes in k-points off these meshes
| Program | Functional | Cutoff (eV) | Cell | Å³/atom | k-points | Energy (eV) | Band edges on its mesh (eV) | Pressure (GPa) | Largest force (eV/Å) |
| --- | --- | --- | --- | --- | --- | --- | --- | --- | --- |
| Our DFT code | r2scan+rvv10 (spin) | 500 | K1Gd1Al8O14 | 9.648 | 20 | −23203.15132 | 8.4912 12.1798 | 0.264 | 0.0424 |
| Our DFT code | r2scan+rvv10 (spin) | 500 | K1Gd1Al8O14 | 9.660 | 20 | −23203.15181 | 8.4744 12.1588 | −0.012 | 0.0041 |
| Our DFT code | r2scan+rvv10 (spin) | 500 | K1Gd1Al8O14 | 9.660 | 64 | −23203.15189 | 8.4744 12.1584 | −0.012 | 0.0041 |
| Our DFT code | r2scan+rvv10 (spin) | 500 | K1Gd1Al8O14 | 9.660 | 38 | −23203.13763 | 8.4464 12.1589 | −0.001 | 0.0021 |
| Our DFT code | r2scan+rvv10 (spin) | 500 | K1Gd1Al8O14 | 9.757 | 38 | −23203.11118 | 8.3355 12.0059 | −1.826 | 0.0011 |
| Our DFT code | r2scan+rvv10 (spin) | 500 | K1Gd1Al8O14 | 9.757 | 38 | −23203.11072 | 8.2765 12.0277 | −1.762 | 0.0004 |
| Our DFT code | r2scan+rvv10 (spin) | 500 | K1Gd1Al8O14 | 9.757 | 38 | −23203.11259 | 8.3362 11.9761 | −2.020 | 0.0016 |
| Our DFT code | r2scan+rvv10 (spin) | 500 | K1Gd1Al8O14 | 9.660 | 38 | −23203.13295 | 8.4427 12.1699 | 0.036 | 0.0010 |
| Our DFT code | r2scan+rvv10 (spin) | 500 | K1Gd1Al8O14 | 9.660 | 38 | −23203.12849 | 8.4474 12.1608 | 0.013 | 0.0009 |
| Our DFT code | r2scan+rvv10 (spin) | 500 | K1Gd1Al8O14 | 9.660 | 38 | −23203.13764 | 8.4466 12.1587 | −0.000 | 0.0009 |
| Our DFT code | r2scan+rvv10 (spin) | 500 | K1Gd1Al8O14 | 9.659 | 38 | −23202.92447 | 8.4532 12.1675 | 0.133 | 0.0009 |
| Our DFT code | r2scan+rvv10 (spin) | 500 | K1Gd1Al8O14 | 9.664 | 38 | −23202.92454 | 8.4468 12.1542 | 0.000 | 0.0026 |
| Our DFT code | r2scan+rvv10 (spin) | 500 | K1Gd1Al8O14 | 9.671 | 38 | −23202.25513 | 8.4565 12.1646 | 0.240 | 0.0065 |
| Our DFT code | r2scan+rvv10 (spin) | 500 | K1Gd1Al8O14 | 9.679 | 38 | −23202.25358 | 8.4469 12.1406 | 0.011 | 0.0047 |
| Our DFT code | r2scan+rvv10 (spin) | 500 | K1Gd1Al8O14 | 9.694 | 38 | −23201.18179 | 8.4554 12.1554 | 0.317 | 0.0081 |
| Our DFT code | r2scan+rvv10 (spin) | 500 | K1Gd1Al8O14 | 9.706 | 38 | −23201.17558 | 8.4442 12.1236 | 0.036 | 0.0044 |
| Our DFT code | r2scan+rvv10 (spin) | 500 | K1Gd1Al8O14 | 9.731 | 38 | −23199.77387 | 8.4608 12.1246 | 0.431 | 0.0076 |
| Our DFT code | r2scan+rvv10 (spin) | 500 | K1Gd1Al8O14 | 9.750 | 38 | −23199.76477 | 8.4417 12.0809 | 0.070 | 0.0085 |
| Our DFT code | r2scan+rvv10 (spin) | 500 | K1Gd1Al8O14 | 9.791 | 38 | −23199.84812 | 8.6568 12.0234 | 3.752 | 0.0111 |
| Our DFT code | r2scan+rvv10 (spin) | 500 | K1Gd1Al8O14 | 10.011 | 38 | −23199.96028 | 8.3045 11.7139 | 0.110 | 0.0023 |
| Our DFT code | r2scan+rvv10 (spin) | 500 | K1Gd1Al8O14 | 10.022 | 38 | −23199.95746 | 8.2838 11.7020 | 0.009 | 0.0047 |
| Our DFT code | r2scan+rvv10 (spin) | 500 | K1Gd1Al8O14 | 10.024 | 38 | −23199.95678 | 8.2794 11.7007 | −0.011 | 0.0099 |
| Our DFT code | r2scan+rvv10 (spin) | 500 | K1Gd1Al8O14 | 9.728 | 38 | −23200.50367 | 8.4397 12.0994 | −0.010 | 0.0060 |
| Our DFT code | r2scan+rvv10 (spin) | 500 | K1Gd1Al8O14 | 9.771 | 38 | −23199.69062 | 8.7051 12.0891 | 3.576 | 0.0086 |
| Our DFT code | r2scan+rvv10 (spin) | 500 | K1Gd1Al8O14 | 9.975 | 38 | −23199.74837 | 8.4116 11.7678 | 0.169 | 0.0057 |
| Our DFT code | r2scan+rvv10 (spin) | 500 | K1Gd1Al8O14 | 9.990 | 38 | −23199.74510 | 8.3837 11.7528 | −0.016 | 0.0075 |
| Our DFT code | r2scan+rvv10 (spin) | 500 | K1Gd1Al8O14 | 9.739 | 38 | −23200.14131 | 8.4404 12.0896 | 0.010 | 0.0041 |
| Our DFT code | r2scan+rvv10 (spin) | 500 | K1Gd1Al8O14 | 9.760 | 38 | −23199.37854 | 8.4544 12.0731 | 0.187 | 0.0077 |
| Our DFT code | r2scan+rvv10 (spin) | 500 | K1Gd1Al8O14 | 9.771 | 38 | −23199.37660 | 8.4455 12.0553 | 0.030 | 0.0061 |
